# Local structure and the atoms' vibrations: In2Ni3Si3, polymorph S9

The nominal charges in In2Ni3Si3 are In +3, Ni +2 and Si -4.

Local structure and the atoms' vibrations of polymorph S9: near contacts, from the learned potential's harmonic phonons
| Pair | Contacts in the primitive cell | Mean length (Å) | Static variance (Å²) | Thermal σ² at 20 K (Å²) | At 300 K | Range of lengths (Å) | Range of σ² at 300 K |
| --- | --- | --- | --- | --- | --- | --- | --- |
| Si–Si | 8 | 2.655 | 0.0071 | 0.0045 | 0.0094 | 2.560 to 2.762 | 0.0069 to 0.0139 |
| Si–Ni from 2.29 Å | 32 | 2.366 | 0.0024 | 0.0032 | 0.0066 | 2.294 to 2.456 | 0.0050 to 0.0090 |
| Si–Ni from 2.71 Å | 2 | 2.803 | 0.0078 | 0.0068 | 0.0281 | 2.714 to 2.891 | 0.0247 to 0.0315 |
| In–Si | 6 | 2.876 | 0.0074 | 0.0035 | 0.0103 | 2.721 to 2.937 | 0.0075 to 0.0117 |
| Ni–Ni | 10 | 2.510 | 0.0062 | 0.0025 | 0.0057 | 2.367 to 2.595 | 0.0031 to 0.0078 |
| In–Ni | 8 | 2.776 | 0.0013 | 0.0033 | 0.0132 | 2.714 to 2.841 | 0.0091 to 0.0207 |
| In–In from 2.97 Å | 12 | 3.108 | 0.0101 | 0.0031 | 0.0161 | 2.974 to 3.274 | 0.0091 to 0.0221 |
| In–In from 3.76 Å | 4 | 3.759 | 0.0000 | 0.0049 | 0.0372 | 3.759 to 3.759 | 0.0180 to 0.0579 |

The atoms' vibrations in S9, where β is the reduced partition function ratio for a nominal isotope one unit heavier than the element's mean mass
| Element | Kinetic energy at 300 K (meV) | Mean force constant (N/m) | 1000 ln β per mass unit at 300 K | At 600 K |
| --- | --- | --- | --- | --- |
| Si | 45.21 | 149 | 8.56 | 2.21 |
| Ni | 41.97 | 153 | 2.07 | 0.53 |
| In | 39.56 | 72 | 0.26 | 0.07 |

Limits and warnings
The motion is harmonic, so the peaks are symmetric. These values have no error bar of their own.
For In in S9 48% of the rms force isn't harmonic at 600 K, so that element's motion is rough from there.
No separate long-range electric term is added to the phonons, so the splitting of longitudinal from transverse optical modes is missing at Γ and rough near it.
Neutrons are strongly absorbed by natural In, and that absorption is left out.

Wall time and hardware
The phonons, the pair distributions and the neutron spectra together, in the learned potential, for S9 (16 atoms in the cell): 30 s on one H100 and 20 CPU cores, both shared with up to five other calculations.
